# A shear to the peak of the stress for Ge: MgGa2Ge20

Its self-consistent runs, the preliminary ones and those for corrections included. Energies and band edges depend on the cutoff and k-points, and different programs and functionals share no zero. A gap that is reported also takes in k-points off these meshes
| Program | Functional | Cutoff (eV) | Cell | Å³/atom | k-points | Energy (eV) | Band edges on its mesh (eV) | Pressure (GPa) | Largest force (eV/Å) |
| --- | --- | --- | --- | --- | --- | --- | --- | --- | --- |
| Our DFT code | r2scan+rvv10 | 500 | Ge2 | 22.602 | 22 | −8603.37706 | 8.3875 8.8470 | −0.022 | 0.0000 |
| Our DFT code | r2scan+rvv10 | 500 | Ge2 | 22.602 | 45 | −8603.37890 | 8.3875 8.8360 | 0.011 | 0.0000 |
| Our DFT code | r2scan+rvv10 | 500 | Ge2 | 22.602 | 205 | −8603.37358 | 8.4395 8.8279 | −0.023 | 0.0014 |
| Our DFT code | r2scan+rvv10 | 500 | Ge2 | 22.828 | 205 | −8603.37091 | 8.3096 8.6061 | −0.737 | 0.0002 |
| Our DFT code | r2scan+rvv10 | 500 | Ge2 | 22.828 | 205 | −8603.37181 | 8.3333 8.6157 | −0.744 | 0.0000 |
| Our DFT code | r2scan+rvv10 | 500 | Ge2 | 22.828 | 205 | −8603.37125 | 8.3064 8.6096 | −0.740 | 0.0000 |
| Our DFT code | r2scan+rvv10 | 500 | Ge2 | 22.594 | 205 | −8603.37364 | 8.4503 8.8436 | 0.002 | 0.0004 |
| Our DFT code | r2scan+rvv10 | 500 | Ge2 | 22.595 | 205 | −8603.37364 | 8.4495 8.8428 | −0.000 | 0.0004 |
| Our DFT code | r2scan+rvv10 | 500 | Ge2 | 22.573 | 205 | −8603.35862 | 8.6256 8.7476 | 0.068 | 0.0000 |
| Our DFT code | r2scan+rvv10 | 500 | Ge2 | 22.595 | 205 | −8603.35863 | 8.6132 8.7314 | −0.004 | 0.0001 |
| Our DFT code | r2scan+rvv10 | 500 | Ge2 | 22.592 | 205 | −8603.31472 |  | −0.014 | 0.0008 |
| Our DFT code | r2scan+rvv10 | 500 | Ge2 | 22.592 | 2321 | −8603.31931 |  | 0.027 | 0.0020 |
| Our DFT code | r2scan+rvv10 | 500 | Ge2 | 22.601 | 2321 | −8603.31923 |  | −0.005 | 0.0001 |
| Our DFT code | r2scan+rvv10 | 500 | Ge2 | 22.605 | 2321 | −8603.25371 |  | −0.171 | 0.0004 |
| Our DFT code | r2scan+rvv10 | 500 | Ge2 | 22.555 | 2321 | −8603.25345 |  | −0.021 | 0.0062 |
| Our DFT code | r2scan+rvv10 | 500 | Ge2 | 22.548 | 2321 | −8603.25343 |  | 0.002 | 0.0060 |
| Our DFT code | r2scan+rvv10 | 500 | Ge2 | 22.491 | 2321 | −8603.17444 |  | −0.080 | 0.0059 |
| Our DFT code | r2scan+rvv10 | 500 | Ge2 | 22.465 | 2321 | −8603.17430 |  | −0.002 | 0.0062 |
| Our DFT code | r2scan+rvv10 | 500 | Ge2 | 22.381 | 2321 | −8603.08803 |  | −0.118 | 0.0058 |
| Our DFT code | r2scan+rvv10 | 500 | Ge2 | 22.342 | 2321 | −8603.08798 |  | −0.000 | 0.0078 |
| Our DFT code | r2scan+rvv10 | 500 | Ge2 | 22.216 | 2321 | −8602.99901 |  | −0.155 | 0.0059 |
| Our DFT code | r2scan+rvv10 | 500 | Ge2 | 22.168 | 2321 | −8602.99916 |  | −0.014 | 0.0026 |
| Our DFT code | r2scan+rvv10 | 500 | Ge2 | 21.992 | 2321 | −8602.91098 |  | −0.124 | 0.0015 |
| Our DFT code | r2scan+rvv10 | 500 | Ge2 | 21.952 | 2321 | −8602.91206 |  | 0.010 | 0.0033 |
| Our DFT code | r2scan+rvv10 | 500 | Ge2 | 22.060 | 2321 | −8602.95499 |  | 0.021 | 0.0003 |
